# Powder patterns and thermal motion: In2Ni3Si3, polymorph S4

DFT here is VASP in r²SCAN+rVV10.

The nominal charges in In2Ni3Si3 are In +3, Ni +2 and Si -4.

Conventional cell of polymorph S4 at 300 K, from DFT's static cell and the learned potential's expansion by zero-point and thermal motion together
| Space group | a (Å) | b | c | α (°) | β | γ |
| --- | --- | --- | --- | --- | --- | --- |
| P1 | 4.795 | 7.539 | 27.463 | 92.2 | 91.2 | 90.0 |

Its highest X-ray peaks from 2θ = 3.1° to 70°, simulated for a wavelength of 1.5406 Å and lines 0.12° wide, each given by the reflection that adds the most at its top
| h k l | d (Å) | 2θ (°) | Peak's height (highest = 100) |
| --- | --- | --- | --- |
| 1 2 −1 | 2.956 | 30.21 | 88 |
| 0 0 11 | 2.494 | 35.98 | 58 |
| 0 2 11 | 2.044 | 44.29 | 58 |
| 0 2 −12 | 1.989 | 45.57 | 61 |
| 0 4 0 | 1.883 | 48.29 | 100 |
| 2 2 5 | 1.873 | 48.58 | 80 |

Mean square displacements in S4 at 300 K, in the learned potential (Å²)
| Si | Ni | In |
| --- | --- | --- |
| 0.0069 | 0.0074 | 0.0339 |

Limits and warnings
Texture, absorption, anomalous scattering and diffuse scattering are left out.
The peaks' angles have no error bar, since the learned potential's relaxed structure is too far from DFT's for their lines to be compared.
Neutrons are strongly absorbed by natural In, and that absorption is left out.
For these phonons DFT's structure of S4 was relaxed afresh in the learned potential, which changed it by 0.2% in volume and up to 0.53 Å in an atom's place. Only the thermal motion and expansion come from the result, which can differ from the search's structure too.
With the force constants interpolated between the supercell's own wave vectors, S4 has imaginary modes down to 0.20i THz, which are left out of any sum that meets them. At q = (1/2, 0, −1/4) in the conventional cell's reciprocal axes, interpolation gives 0.20i THz, and a supercell that holds that wave vector gives 0.19i THz. So the potential has a weak instability there, and values that hang on the lowest modes are unsure.
In S4 40% of the rms force at 600 K isn't harmonic, so its values at that temperature and above are rough.
For In in S4 48% of the rms force isn't harmonic at 300 K, so that element's motion is rough from there.
No separate long-range electric term is added to the phonons, so the splitting of longitudinal from transverse optical modes is missing at Γ and rough near it.
